# Excerpts of the DFT runs: Hg3Bi5Cl28

Calculated with VASP (r²SCAN+rVV10).

The nominal charges in Hg3Bi5Cl28 are Hg +1, Bi +5 and Cl -1.

VASP, the last line of OSZICAR for every state that had DFT:
polymorph S370, state S370, 36 atoms: 1 F= -.62734327E+03 E0= -.62734327E+03  d E =-.329317E-23  mag=     1.0000
    E0 / atoms = -627.34327 / 36 = -17.42620 eV
polymorph F2, state F2-1, 36 atoms: 1 F= -.62734039E+03 E0= -.62734039E+03  d E =-.936673E-93  mag=     1.0000
    E0 / atoms = -627.34039 / 36 = -17.42612 eV
polymorph F1, state F1-1, 36 atoms: 1 F= -.62732199E+03 E0= -.62732199E+03  d E =-.146531E-32  mag=     0.9999
    E0 / atoms = -627.32199 / 36 = -17.42561 eV
polymorph S34, state S34, 36 atoms: 1 F= -.62726887E+03 E0= -.62726887E+03  d E =-.825523E-54  mag=     1.0000
    E0 / atoms = -627.26887 / 36 = -17.42414 eV
polymorph F3, state F3-1, 36 atoms: 1 F= -.62726758E+03 E0= -.62726758E+03  d E =-.398621E-15  mag=     1.0001
    E0 / atoms = -627.26758 / 36 = -17.42410 eV
polymorph S81, state S81, 36 atoms: 1 F= -.62726726E+03 E0= -.62726726E+03  d E =-.133858E-78  mag=     1.0000
    E0 / atoms = -627.26726 / 36 = -17.42409 eV
polymorph S31, state S31, 36 atoms: 1 F= -.62726271E+03 E0= -.62726271E+03  d E =-.205799E-26  mag=     1.0000
    E0 / atoms = -627.26271 / 36 = -17.42396 eV
polymorph S94, state S64, 36 atoms: 1 F= -.62724433E+03 E0= -.62724433E+03  d E =-.554376E-39  mag=     1.0003
    E0 / atoms = -627.24433 / 36 = -17.42345 eV
polymorph S94, state S94, 36 atoms: 1 F= -.62724326E+03 E0= -.62724326E+03  d E =-.278190E-29  mag=     1.0002
    E0 / atoms = -627.24326 / 36 = -17.42342 eV
polymorph S60, state S60, 36 atoms: 1 F= -.62719899E+03 E0= -.62719899E+03  d E =-.651628E-24  mag=     1.0001
    E0 / atoms = -627.19899 / 36 = -17.42219 eV
polymorph S72, state S72, 36 atoms: 1 F= -.62717582E+03 E0= -.62717582E+03  d E =-.423311E-19  mag=     1.0000
    E0 / atoms = -627.17582 / 36 = -17.42155 eV
polymorph S61, state S61, 36 atoms: 1 F= -.62716969E+03 E0= -.62716969E+03  d E =-.123775E-14  mag=     1.0000
    E0 / atoms = -627.16969 / 36 = -17.42138 eV
polymorph S486, state S486, 36 atoms: 1 F= -.62705237E+03 E0= -.62705234E+03  d E =-.757281E-04  mag=     0.9994
    E0 / atoms = -627.05234 / 36 = -17.41812 eV
polymorph F2, state F2-4, 36 atoms: 1 F= -.62704834E+03 E0= -.62704834E+03  d E =-.155406E-55  mag=     1.0001
    E0 / atoms = -627.04834 / 36 = -17.41801 eV
polymorph S452, state S452, 36 atoms: 1 F= -.62703366E+03 E0= -.62703366E+03  d E =-.151813E-32  mag=     1.0000
    E0 / atoms = -627.03366 / 36 = -17.41760 eV
polymorph S707, state S707, 36 atoms: 1 F= -.62701751E+03 E0= -.62701743E+03  d E =-.151739E-03  mag=     0.9973
    E0 / atoms = -627.01743 / 36 = -17.41715 eV
polymorph S862, state S862, 36 atoms: 1 F= -.62698283E+03 E0= -.62698283E+03  d E =-.582062E-93  mag=     1.0001
    E0 / atoms = -626.98283 / 36 = -17.41619 eV
polymorph S489, state S489, 36 atoms: 1 F= -.62696604E+03 E0= -.62696604E+03  d E =-.355154E-64  mag=     0.9999
    E0 / atoms = -626.96604 / 36 = -17.41572 eV
polymorph F1, state F1-SQS, 36 atoms: 1 F= -.62626202E+03 E0= -.62626202E+03  d E =-.557826E-56  mag=     1.0000
    E0 / atoms = -626.26202 / 36 = -17.39617 eV

VASP's OSZICAR for state S370:
       N       E                     dE             d eps       ncg     rms          rms(c)
DAV:   1     0.542649887181E+04    0.54265E+04   -0.16724E+05 13136   0.206E+03
DAV:   2     0.738970617553E+03   -0.46875E+04   -0.44675E+04 11888   0.651E+02
DAV:   3    -0.510514316585E+03   -0.12495E+04   -0.11637E+04 17888   0.350E+02
DAV:   4    -0.718072151695E+03   -0.20756E+03   -0.20085E+03 20584   0.167E+02
DAV:   5    -0.731320798098E+03   -0.13249E+02   -0.12967E+02 21344   0.544E+01
DAV:   6    -0.731817179031E+03   -0.49638E+00   -0.49377E+00 20696   0.945E+00    0.485E+01
DAV:   7    -0.629685875840E+03    0.10213E+03   -0.21604E+01 17792   0.381E+01    0.374E+01
DAV:   8    -0.626984008060E+03    0.27019E+01   -0.16151E+01 20784   0.166E+01    0.199E+01
DAV:   9    -0.628284993345E+03   -0.13010E+01   -0.57142E+00 18856   0.650E+00    0.110E+01
DAV:  10    -0.627507544437E+03    0.77745E+00   -0.12829E+00 19136   0.665E+00    0.366E+00
DAV:  11    -0.627332200316E+03    0.17534E+00   -0.11745E+00 20112   0.337E+00    0.109E+00
DAV:  12    -0.627339557986E+03   -0.73577E-02   -0.10118E-01 16992   0.114E+00    0.772E-01
DAV:  13    -0.627341691492E+03   -0.21335E-02   -0.13206E-02 19976   0.387E-01    0.558E-01
DAV:  14    -0.627342728734E+03   -0.10372E-02   -0.41920E-03 18888   0.372E-01    0.240E-01
DAV:  15    -0.627343165856E+03   -0.43712E-03   -0.14121E-03 18536   0.131E-01    0.140E-01
DAV:  16    -0.627343238977E+03   -0.73121E-04   -0.18318E-04 15944   0.603E-02    0.983E-02
DAV:  17    -0.627343246885E+03   -0.79084E-05   -0.11844E-04 13752   0.402E-02    0.368E-02
DAV:  18    -0.627343267854E+03   -0.20969E-04   -0.80575E-05 14592   0.340E-02    0.192E-02
DAV:  19    -0.627343273114E+03   -0.52603E-05   -0.12556E-05  8200   0.181E-02
   1 F= -.62734327E+03 E0= -.62734327E+03  d E =-.329317E-23  mag=     1.0000

VASP's OUTCAR for state S370, positions and forces, with the atoms in the order Cl Cl Cl Cl Cl Cl Cl Cl Cl Cl Cl Cl Cl Cl Cl Cl Cl Cl Cl Cl Cl Cl Cl Cl Cl Cl Cl Cl Hg Hg Hg Bi Bi Bi Bi Bi:
 POSITION                                       TOTAL-FORCE (eV/Angst)
 -----------------------------------------------------------------------------------
      3.07334      9.17625      3.01071         0.000097      0.002509     -0.002151
     12.16913      6.75032      9.35132         0.002685      0.001474      0.004632
     10.38271      7.56683      2.62250         0.001226     -0.003950     -0.001606
     11.55483      6.45808      5.74710         0.003223     -0.004939      0.002360
     13.86896      8.88235      6.63442        -0.004256     -0.002064     -0.003810
     10.39380      1.90282      0.28326        -0.004809      0.000614      0.000618
      9.11905      1.52873      1.78922         0.003403     -0.002414      0.003262
     10.46020      1.54253      5.32448        -0.003443     -0.000264      0.002264
      6.40446      7.65648      2.05888         0.006269      0.012643      0.011917
      9.28928     10.71087      4.05148         0.007296      0.002773     -0.010914
     10.40278      9.77436      7.52268        -0.001264     -0.006398      0.001161
     13.15294     11.35040      9.44956        -0.001956     -0.003725     -0.001705
      8.94080      5.21479      3.56366        -0.001409      0.009008      0.004155
      7.84001      3.84323      4.55443         0.000273     -0.007041      0.002647
      9.53763      4.33252      7.86545        -0.002805      0.006811      0.003206
      5.66392     10.87065      4.44980         0.005621      0.007402     -0.002111
      6.00412      4.68397      7.44585        -0.002057      0.001364      0.003871
      3.28105      0.39030      0.55548         0.001988      0.002482     -0.003476
      5.63241      2.63130      1.89561        -0.004737      0.002445     -0.007681
      7.14582      8.60477      6.83603         0.005593     -0.007200      0.004186
      8.01830      7.34065      5.51820        -0.004463      0.007795     -0.000145
      4.51713      5.57434      0.34553        -0.003955     -0.003298     -0.001765
     13.17585      3.51030      6.52549         0.004297      0.000957      0.000098
     11.42041      5.17367      0.14674         0.005353     -0.002171      0.003960
      2.36376      3.57942      2.87430         0.002946     -0.001129      0.002262
      4.47446      6.04389      4.54182        -0.002876      0.001558      0.002608
      6.20901      2.22933      6.59124         0.000349      0.005234     -0.003216
      6.38354     10.40479      9.08616        -0.005045     -0.008150     -0.006960
     12.62641      9.04998      9.49638        -0.001925      0.001117     -0.000464
      9.07693      1.91402      7.76861         0.001028      0.001013      0.003047
      7.72985      9.27073      3.05087        -0.010565     -0.008565     -0.005497
     13.77142      6.12464      6.95593         0.000305     -0.000048     -0.008123
     11.76436      9.32018      5.00256         0.005798     -0.003631      0.002150
      3.51771      2.98179      0.36730         0.006823      0.000387      0.000608
      4.46637      3.03464      4.41571        -0.007512     -0.007548      0.002308
      2.36211      6.83732      1.47219        -0.001493      0.004949     -0.001693
 -----------------------------------------------------------------------------------
    total drift:                               -0.003299      0.005339      0.006005
